# Self-consistent phonons for S3: Cs3ReS3F

Its self-consistent runs, the preliminary ones and those for corrections included. Energies and band edges depend on the cutoff and k-points, and different programs and functionals share no zero. A gap that is reported also takes in k-points off these meshes
| Program | Functional | Cutoff (eV) | Cell | Å³/atom | k-points | Energy (eV) | Band edges on its mesh (eV) | Pressure (GPa) | Largest force (eV/Å) |
| --- | --- | --- | --- | --- | --- | --- | --- | --- | --- |
| Our DFT code | r2scan+rvv10 | 500 | Cs6Re2S6F2 | 30.094 | 10 | −62926.53048 | 5.8111 7.1846 | −0.045 | 0.0459 |
| Our DFT code | r2scan+rvv10 | 500 | Cs6Re2S6F2 | 30.034 | 10 | −62926.53076 | 5.8251 7.2000 | 0.000 | 0.0059 |
| Our DFT code | r2scan+rvv10 | 500 | Cs6Re2S6F2 | 30.034 | 32 | −62926.53078 | 5.8384 7.0956 | 0.000 | 0.0059 |
| Our DFT code | r2scan+rvv10 | 500 | Cs6Re2S6F2 | 30.034 | 12 | −62926.53077 | 5.8378 7.1641 | 0.000 | 0.0059 |
| Our DFT code | r2scan+rvv10 | 500 | Cs12Re4S12F4 | 32.801 | 6 | −125848.68614 | 4.9856 6.3669 | −0.208 | 4.6712 |
| Our DFT code | r2scan+rvv10 | 500 | Cs12Re4S12F4 | 32.801 | 6 | −125849.52399 | 5.1967 6.3996 | −0.918 | 3.4934 |
| Our DFT code | r2scan+rvv10 | 500 | Cs12Re4S12F4 | 32.801 | 6 | −125849.78916 | 5.2379 6.3660 | −0.462 | 2.8040 |
| Our DFT code | r2scan+rvv10 | 500 | Cs12Re4S12F4 | 32.801 | 6 | −125848.63646 | 5.1991 6.4225 | 0.338 | 3.4518 |
| Our DFT code | r2scan+rvv10 | 500 | Cs12Re4S12F4 | 32.801 | 6 | −125849.64141 | 5.3180 6.4249 | −0.430 | 2.4798 |
| Our DFT code | r2scan+rvv10 | 500 | Cs12Re4S12F4 | 32.801 | 6 | −125849.31936 | 5.2020 6.4316 | −0.440 | 2.7830 |
| Our DFT code | r2scan+rvv10 | 500 | Cs12Re4S12F4 | 32.801 | 6 | −125849.28957 | 5.1418 6.1175 | −0.125 | 3.1915 |
| Our DFT code | r2scan+rvv10 | 500 | Cs12Re4S12F4 | 32.801 | 6 | −125849.20802 | 5.2592 6.2417 | −1.506 | 2.9203 |
| Our DFT code | r2scan+rvv10 | 500 | Cs12Re4S12F4 | 32.801 | 6 | −125849.09638 | 5.1385 6.1859 | −1.314 | 3.6243 |
| Our DFT code | r2scan+rvv10 | 500 | Cs12Re4S12F4 | 32.801 | 6 | −125848.82129 | 5.0492 5.9243 | −1.773 | 2.7104 |
| Our DFT code | r2scan+rvv10 | 500 | Cs12Re4S12F4 | 32.801 | 6 | −125849.19486 | 5.4668 6.3111 | −0.874 | 4.4226 |
| Our DFT code | r2scan+rvv10 | 500 | Cs12Re4S12F4 | 32.801 | 6 | −125849.65709 | 5.1743 6.3906 | −0.884 | 3.5764 |
| Our DFT code | r2scan+rvv10 | 500 | Cs12Re4S12F4 | 32.801 | 6 | −125850.08135 | 5.3105 6.3946 | −0.701 | 3.7282 |
| Our DFT code | r2scan+rvv10 | 500 | Cs12Re4S12F4 | 32.801 | 6 | −125850.09312 | 5.0837 6.4327 | 0.039 | 3.3537 |
